# Optical properties: VCo5F20, polymorph S3

The nominal charges in VCo5F20 are V +5, Co +3 and F -1.

Optical properties of VCo5F20 in polymorph S3
Structure: S3 (P1), 52 atoms
Spins: collinear, with opposed sublattices, the lowest order found in this cell; U − J: Co 3.3 eV, as calculated in VASP for this composition, chosen within the range tried to match HSE06's moment
No gap as relaxed, with no U and the relaxation's own spin order: S3 (P1)
Method: independent electrons in r²SCAN+rVV10+U, shifted by 0.99 eV to HSE06's gap
Left out: excitons, local fields (not in the ±; a field response has them), transitions that need a phonon, spin–orbit coupling in the spectrum, bands over 32 eV up, transitions within an open shell
Not converged: absorption just above the edge, and so its onset and a film's efficiency
Not in the ±: the edges were sought only at the meshes' points, so the gaps are upper limits
Not in the ±: HSE06's gap may not have fully settled, as a run with more cycles gives a slightly different one
Not in the ±: the run with spin–orbit coupling ended with another net spin moment than the run without it (2.1 μB against 0.0), so the gap's change includes a change of the spins, and is unreliable. An unfinished try that kept the spins lay well below it and hardly changed the gap, so the gap with the coupling is probably close to HSE06's own


VASP, diagonal of the static dielectric tensor before the shift (principal values and birefringence use the whole tensor)
     E(ev)        X           Y           Z
    0.000000    2.717714    2.908940    2.859178

VASP, HSE06's levels at the band edges (eV)
 spin component 2
 k-point     5 :       0.5000    0.2500    0.2500
  band No.  band energies     occupation
    237      -2.7904      1.00000
    238      -2.4775      1.00000
    239       0.7051      0.00000
    240       0.7144      0.00000
 spin component 2
 k-point     1 :       0.0000    0.0000    0.0000
  band No.  band energies     occupation
    237      -2.7650      1.00000
    238      -2.4981      1.00000
    239       0.6562      0.00000
    240       0.6948      0.00000

Direct transitions in r²SCAN+rVV10+U, with oscillator strengths f along x, y, z
lowest: 2.185 eV at (0.5, 0.25, 0.25) in spin 2, (Co d 52% and F p 48%) → (Co d 88% and F p 11%), f = 0.0000, 0.0000, 0.0001
no single one among the 20 lowest at each point (from at most the 11 highest filled bands to at most the 7 lowest empty ones) has f ≥ 0.05

First and highest prominent peaks of the mean ε₂ below 13 eV
5.68 eV: 3.75, F p → Co d 38% and F p → V d 34%
8.64 eV: 1.51, F p → V d 33% and F p → Co d 30%
9.66 eV: 1.46, F p → V d 46% and F p → F p 18%

Gap within each spin, in r²SCAN+U and in HSE06, both at 500 eV on a 3×2×1 mesh plus the band edges' points, with no rVV10 (eV)
spin 1: 2.14, 3.15
spin 2: 2.14, 3.13

Colour of daylight after 10 µm (CIELAB)
after the shift: L* 100, a* 0, b* 0
with no shift: L* 91, a* -1, b* 116

Values (± is the change between k-meshes, and at least the last digit)
Gap in r²SCAN+rVV10+U (eV): 2.14
Gap in HSE06 (eV): 3.13 ± 0.01
Least direct gap after the shift (eV): 3.17 ± 0.01
Gap in HSE06 with r²SCAN+U's spin–orbit change (eV): 2.71 ± 0.01
Mean electronic permittivity after the shift: 2.60 ± 0.01
Most that the missing bands could add to it, by the sum rule: 0.61
Mean permittivity with no shift: 2.83
Mean index at 589 nm: 1.660 ± 0.002
Birefringence at 589 nm without local fields: 0.064 ± 0.009
Abbe number: 18 ± 1
Energy at which absorption first reaches 1 per µm (eV): 3.91 ± 0.02
Absorption 0.5 eV above the least direct gap (1/µm): 0.8 ± 0.1
Ideal solar efficiency of a 500 nm film (%): 0.6 ± 0.1
Solar limit of a perfect absorber with the same gap (%): 3.2 ± 0.1



Wall time and hardware
r²SCAN+rVV10+U, self-consistent (for the spectrum), in VASP at 600 eV, 52 atoms of S3 (P1), 38 k-points, 285 bands: 9458 s on 60 CPU cores (Intel(R) Xeon(R) Processor)
r²SCAN+rVV10+U, dielectric function at the held density (for the spectrum), in VASP at 600 eV, 52 atoms of S3 (P1), 1 k-point, 450 bands: 102 s on 60 CPU cores (Intel(R) Xeon(R) Processor)
r²SCAN+rVV10+U, dielectric function at the held density (for the spectrum), in VASP at 600 eV, 52 atoms of S3 (P1), 6 k-points, 480 bands: 459 s on 60 CPU cores (Intel(R) Xeon(R) Processor)
r²SCAN+rVV10+U, dipoles at single k-points at the held density (for the spectrum), in VASP at 600 eV, 52 atoms of S3 (P1), 2 k-points, 300 bands: 217 s on 60 CPU cores (Intel(R) Xeon(R) Processor)
r²SCAN+U, self-consistent (for HSE06's gap), in VASP at 500 eV, 52 atoms of S3 (P1), 4 k-points, 288 bands: 1477 s on 16 CPU cores (AMD EPYC)
r²SCAN+U, continued with the band edges' points (for HSE06's gap), in VASP at 500 eV, 52 atoms of S3 (P1), 6 k-points, 286 bands: 647 s on 16 CPU cores (AMD EPYC)
HSE06, self-consistent from converged r²SCAN+U orbitals (for HSE06's gap), in VASP at 500 eV, 52 atoms of S3 (P1), 6 k-points, 264 bands: 9513 s on 16 CPU cores (AMD EPYC)
r²SCAN+U, self-consistent (for the error bar of HSE06's gap), in VASP at 500 eV, 52 atoms of S3 (P1), 2 k-points, 286 bands: 1077 s on 16 CPU cores (AMD EPYC)
r²SCAN+U, continued with the band edges' points (for the error bar of HSE06's gap), in VASP at 500 eV, 52 atoms of S3 (P1), 4 k-points, 285 bands: 676 s on 16 CPU cores (AMD EPYC)
HSE06, self-consistent from converged r²SCAN+U orbitals (for the error bar of HSE06's gap), in VASP at 500 eV, 52 atoms of S3 (P1), 4 k-points, 264 bands: 2825 s on 16 CPU cores (AMD EPYC)
r²SCAN+U, self-consistent (for the spin–orbit change), in VASP at 500 eV, 52 atoms of S3 (P1), 4 k-points, 285 bands: 370 s on 60 CPU cores (AMD EPYC)
r²SCAN+U, continued with the band edges' points (for the spin–orbit change), in VASP at 500 eV, 52 atoms of S3 (P1), 6 k-points, 285 bands: 253 s on 60 CPU cores (AMD EPYC)
Rough PBE+U steps, only to start the orbitals of spinors (for the spin–orbit change; the 3 starts that it took to settle the electrons), in VASP at 500 eV, 52 atoms of S3 (P1), 4 k-points, 570 bands: 1736 s on 60 CPU cores (AMD EPYC)
r²SCAN+U with spin–orbit coupling, self-consistent (for the spin–orbit change; the 4 passes that it took to settle the electrons), in VASP at 500 eV, 52 atoms of S3 (P1), 4 k-points, 570 bands: 13595 s on 60 CPU cores (AMD EPYC)
r²SCAN+U with spin–orbit coupling, continued with the band edges' points (for the spin–orbit change), in VASP at 500 eV, 52 atoms of S3 (P1), 6 k-points, 570 bands: 492 s on 60 CPU cores (AMD EPYC)

Further known sources of error: the limited number of empty bands; the electrons' incomplete convergence.
